# More states and competing phases in DFT: Cs6SrCaEuHg2PbCl18

DFT here is VASP in r²SCAN+rVV10.

Eu2Cl5, as DFT relaxed it:
C2/c; a 15.251, b 6.393, c 7.241, α 90.0, β 98.0, γ 90.0
Eu 8f 0.113 0.275 0.086
Cl 8f 0.414 0.625 0.067
Cl 8f 0.282 0.079 0.180
Cl 4e 0.000 0.575 0.250
Eu has 8 Cl at 2.78–3.18 Å.

The relaxation of Eu2Cl5 on the coarser k-mesh, printed by the script:
step   energy/eV  volume/Å³  force/(eV/Å)  pressure/GPa  cycles
   1  -250.99513    356.561        0.0677        -0.651      38
   2  -251.01392    349.475        0.0626         0.173      25
   3  -251.01936    349.541          0.01          0.01      20

VASP's OSZICAR for Eu2Cl5, on the final 6×5×5 k-mesh:
       N       E                     dE             d eps       ncg     rms          rms(c)
DAV:   1     0.167056950564E+04    0.16706E+04   -0.62363E+04 32884   0.170E+03
DAV:   2     0.174195047840E+03   -0.14964E+04   -0.13255E+04 34776   0.422E+02
DAV:   3    -0.220952326096E+03   -0.39515E+03   -0.35634E+03 37700   0.215E+02
DAV:   4    -0.266091277966E+03   -0.45139E+02   -0.44171E+02 48864   0.837E+01
DAV:   5    -0.267861870714E+03   -0.17706E+01   -0.17549E+01 55096   0.200E+01
DAV:   6    -0.267968299875E+03   -0.10643E+00   -0.10620E+00 63296   0.311E+00    0.711E+01
DAV:   7    -0.247294579888E+03    0.20674E+02   -0.23633E+01 43676   0.262E+01    0.537E+01
DAV:   8    -0.250956617851E+03   -0.36620E+01   -0.27678E+00 51456   0.743E+00    0.438E+01
DAV:   9    -0.250942482032E+03    0.14136E-01   -0.98281E-01 51096   0.549E+00    0.298E+01
DAV:  10    -0.250815175855E+03    0.12731E+00   -0.34002E-01 48912   0.298E+00    0.201E+01
DAV:  11    -0.251075765197E+03   -0.26059E+00   -0.33608E-01 49736   0.371E+00    0.635E+00
DAV:  12    -0.251079025250E+03   -0.32601E-02   -0.75552E-02 53056   0.195E+00    0.287E+00
DAV:  13    -0.251086626404E+03   -0.76012E-02   -0.23995E-02 62800   0.898E-01    0.215E+00
DAV:  14    -0.251078114299E+03    0.85121E-02   -0.15586E-02 55672   0.134E+00    0.193E+00
DAV:  15    -0.251045673287E+03    0.32441E-01   -0.37505E-02 51440   0.270E+00    0.120E+00
DAV:  16    -0.251061084441E+03   -0.15411E-01   -0.15151E-02 53120   0.126E+00    0.107E+00
DAV:  17    -0.251063461175E+03   -0.23767E-02   -0.32759E-03 59056   0.308E-01    0.893E-01
DAV:  18    -0.251067463356E+03   -0.40022E-02   -0.11141E-03 55064   0.463E-01    0.661E-01
DAV:  19    -0.251070627847E+03   -0.31645E-02   -0.33926E-03 51400   0.884E-01    0.302E-01
DAV:  20    -0.251071261911E+03   -0.63406E-03   -0.20147E-03 53544   0.405E-01    0.268E-01
DAV:  21    -0.251071394448E+03   -0.13254E-03   -0.27517E-04 53032   0.119E-01    0.188E-01
DAV:  22    -0.251071470048E+03   -0.75600E-04   -0.97512E-05 49328   0.134E-01    0.833E-02
DAV:  23    -0.251071495439E+03   -0.25391E-04   -0.69766E-05 47640   0.736E-02    0.103E-01
DAV:  24    -0.251071495565E+03   -0.12610E-06   -0.23698E-05 38504   0.645E-02
   1 F= -.25107150E+03 E0= -.25101930E+03  d E =-.104396E+00  mag=    26.0000

EuCl2, as DFT relaxed it:
Pnma; a 7.447, b 4.438, c 8.902, α 90.0, β 90.0, γ 90.0
Eu 4c 0.249 0.250 0.882
Cl 4c 0.025 0.250 0.166
Cl 4c 0.357 0.750 0.071
Eu has 9 Cl at 2.88–3.38 Å.

The relaxation of EuCl2 on the coarser k-mesh, printed by the script:
step   energy/eV  volume/Å³  force/(eV/Å)  pressure/GPa  cycles
   1  -235.41478      300.9        0.0279        -0.931      24
   2  -235.43898     294.92        0.0362         -0.24      28
   3  -235.44093    291.997        0.0141         0.173      18
   4  -235.44208    293.144        0.0037         0.103      15
   5  -235.44162    294.172        0.0049        -0.005      16

VASP's OSZICAR for EuCl2, on the final 5×3×3 k-mesh:
       N       E                     dE             d eps       ncg     rms          rms(c)
DAV:   1     0.148400294002E+04    0.14840E+04   -0.56706E+04  4828   0.174E+03
DAV:   2     0.152967567256E+03   -0.13310E+04   -0.11830E+04  4944   0.417E+02
DAV:   3    -0.204810742795E+03   -0.35778E+03   -0.31700E+03  5420   0.213E+02
DAV:   4    -0.246192605184E+03   -0.41382E+02   -0.40617E+02  7176   0.857E+01
DAV:   5    -0.247774001560E+03   -0.15814E+01   -0.15695E+01  8080   0.199E+01
DAV:   6    -0.247873034802E+03   -0.99033E-01   -0.98788E-01  9408   0.314E+00    0.697E+01
DAV:   7    -0.233461620755E+03    0.14411E+02   -0.13420E+01  6860   0.193E+01    0.445E+01
DAV:   8    -0.235254098834E+03   -0.17925E+01   -0.45602E+00  7320   0.104E+01    0.372E+01
DAV:   9    -0.235289766130E+03   -0.35667E-01   -0.12492E+00  8208   0.320E+00    0.356E+01
DAV:  10    -0.235263008011E+03    0.26758E-01   -0.27304E-01  8128   0.157E+00    0.293E+01
DAV:  11    -0.235392921554E+03   -0.12991E+00   -0.69629E-01  6696   0.422E+00    0.394E+01
DAV:  12    -0.235434582896E+03   -0.41661E-01   -0.23661E-01  7664   0.279E+00    0.117E+01
DAV:  13    -0.235449112219E+03   -0.14529E-01   -0.55232E-02  7648   0.100E+00    0.572E+00
DAV:  14    -0.235439985377E+03    0.91268E-02   -0.66896E-02  7904   0.136E+00    0.152E+00
DAV:  15    -0.235441517092E+03   -0.15317E-02   -0.93768E-03  9048   0.332E-01    0.818E-01
DAV:  16    -0.235441746066E+03   -0.22897E-03   -0.30037E-03  8768   0.168E-01    0.574E-01
DAV:  17    -0.235441846881E+03   -0.10082E-03   -0.13779E-03  8640   0.887E-02    0.257E-01
DAV:  18    -0.235441932579E+03   -0.85698E-04   -0.63429E-04  8152   0.536E-02    0.153E-01
DAV:  19    -0.235441986069E+03   -0.53490E-04   -0.31143E-04  6624   0.390E-02    0.543E-02
DAV:  20    -0.235442000799E+03   -0.14730E-04   -0.16481E-04  7152   0.335E-02    0.209E-02
DAV:  21    -0.235442007475E+03   -0.66758E-05   -0.79732E-05  4492   0.186E-02    0.181E-02
DAV:  22    -0.235442010694E+03   -0.32187E-05   -0.39850E-05  3448   0.134E-02    0.113E-02
DAV:  23    -0.235442012081E+03   -0.13869E-05   -0.20525E-05  3060   0.991E-03
   1 F= -.23544201E+03 E0= -.23544201E+03  d E =-.616185E-29  mag=    28.0000

EuCl3, as DFT relaxed it:
Pm; a 7.340, b 4.189, c 7.383, α 90.0, β 119.4, γ 90.0
Eu 1a 0.333 0.000 0.665
Eu 1b 0.669 0.500 0.330
Cl 1a 0.694 0.000 0.611
Cl 1a 0.390 0.000 0.090
Cl 1b 0.083 0.500 0.700
Cl 1b 0.302 0.500 0.388
Cl 1b 0.611 0.500 0.915
Cl 1a 0.918 0.000 0.301
Eu has 9 Cl at 2.86–2.95 Å.

The relaxation of EuCl3 on the coarser k-mesh, printed by the script:
step   energy/eV  volume/Å³  force/(eV/Å)  pressure/GPa  cycles
   1  -131.17022    201.583        0.0484        -0.925      32
   2   -131.1819    197.575        0.0456         0.057      25
   3  -131.18274    197.692        0.0106        -0.086      19

VASP's OSZICAR for EuCl3, on the final 6×4×4 k-mesh:
       N       E                     dE             d eps       ncg     rms          rms(c)
DAV:   1    -0.131183276650E+03   -0.13118E+03   -0.21733E-04 15840   0.993E-02    0.547E-02
DAV:   2    -0.131183273791E+03    0.28596E-05   -0.32906E-05 13222   0.559E-02    0.351E-02
DAV:   3    -0.131183273636E+03    0.15415E-06   -0.12691E-05 10352   0.351E-02    0.201E-02
DAV:   4    -0.131183274156E+03   -0.51997E-06   -0.29767E-06  8514   0.170E-02    0.160E-02
DAV:   5    -0.131183274502E+03   -0.34544E-06   -0.74137E-07  6136   0.743E-03
   1 F= -.13118327E+03 E0= -.13118325E+03  d E =-.448435E-04  mag=    12.0000

Cs2EuCl5, as DFT relaxed it:
Pnma; a 13.499, b 9.106, c 8.369, α 90.0, β 90.0, γ 90.0
Cs 8d 0.168 0.510 0.430
Eu 4c 0.497 0.250 0.441
Cl 4c 0.323 0.250 0.599
Cl 8d 0.434 0.542 0.339
Cl 4c 0.487 0.250 0.111
Cl 4c 0.191 0.250 0.140
Cs has 9 Cl at 3.38–3.89 Å; Eu has 7 Cl at 2.70–2.92 Å.

The relaxation of Cs2EuCl5 on the coarser k-mesh, printed by the script:
step   energy/eV  volume/Å³  force/(eV/Å)  pressure/GPa  cycles
   1  -557.35893     1070.1        0.0981        -0.727      45
   2  -557.43553   1048.837        0.0808        -0.396      19
   3   -557.4754   1021.883        0.0339         0.174      29
   4   -557.4795   1026.653        0.0143         0.135      18
   5  -557.47885   1031.947        0.0031        -0.018      19
   6  -557.47998   1028.723        0.0029         0.021      16

VASP's OSZICAR for Cs2EuCl5, on the final 3×3×2 k-mesh:
       N       E                     dE             d eps       ncg     rms          rms(c)
DAV:   1     0.347120865612E+04    0.34712E+04   -0.11485E+05  6272   0.154E+03
DAV:   2     0.186568674384E+03   -0.32846E+04   -0.29987E+04  7328   0.436E+02
DAV:   3    -0.561334051202E+03   -0.74790E+03   -0.73144E+03  8408   0.221E+02
DAV:   4    -0.615277517401E+03   -0.53943E+02   -0.53352E+02  9640   0.660E+01
DAV:   5    -0.616706316833E+03   -0.14288E+01   -0.14208E+01 10256   0.141E+01
DAV:   6    -0.616840428533E+03   -0.13411E+00   -0.13398E+00 11592   0.251E+00    0.754E+01
DAV:   7    -0.554176829177E+03    0.62664E+02   -0.41641E+01  8792   0.251E+01    0.654E+01
DAV:   8    -0.557625332183E+03   -0.34485E+01   -0.73724E+00  9344   0.156E+01    0.714E+01
DAV:   9    -0.559155217150E+03   -0.15299E+01   -0.24065E+00  9984   0.120E+01    0.926E+01
DAV:  10    -0.563872382895E+03   -0.47172E+01   -0.46015E+00  9920   0.225E+01    0.809E+01
DAV:  11    -0.562123411177E+03    0.17490E+01   -0.39356E+00  9032   0.783E+00    0.599E+01
DAV:  12    -0.562524414213E+03   -0.40100E+00   -0.42828E-01  8488   0.241E+00    0.611E+01
DAV:  13    -0.557764473653E+03    0.47599E+01   -0.35807E+00  9792   0.172E+01    0.444E+01
DAV:  14    -0.557360909043E+03    0.40356E+00   -0.50571E+00  9752   0.225E+01    0.267E+01
DAV:  15    -0.558359273496E+03   -0.99836E+00   -0.41992E+00 10608   0.166E+01    0.238E+01
DAV:  16    -0.558008671010E+03    0.35060E+00   -0.22678E+00  8960   0.633E+00    0.154E+01
DAV:  17    -0.557698530128E+03    0.31014E+00   -0.68686E-01  9976   0.449E+00    0.111E+01
DAV:  18    -0.557671957581E+03    0.26573E-01   -0.17462E-01  9760   0.306E+00    0.881E+00
DAV:  19    -0.557533427187E+03    0.13853E+00   -0.21971E-01  9672   0.560E+00    0.768E+00
DAV:  20    -0.557555310126E+03   -0.21883E-01   -0.15876E-01  9832   0.157E+00    0.648E+00
DAV:  21    -0.557559640960E+03   -0.43308E-02   -0.25739E-02  9208   0.474E-01    0.628E+00
DAV:  22    -0.557557672267E+03    0.19687E-02   -0.35047E-03 12104   0.260E-01    0.623E+00
DAV:  23    -0.557563662454E+03   -0.59902E-02   -0.65068E-03  9728   0.845E-01    0.599E+00
DAV:  24    -0.557533566306E+03    0.30096E-01   -0.44443E-02  9656   0.225E+00    0.533E+00
DAV:  25    -0.557500720667E+03    0.32846E-01   -0.92453E-02 10360   0.218E+00    0.421E+00
DAV:  26    -0.557503101015E+03   -0.23803E-02   -0.33959E-02  9256   0.586E-01    0.394E+00
DAV:  27    -0.557498354263E+03    0.47468E-02   -0.37177E-03  9920   0.441E-01    0.355E+00
DAV:  28    -0.557489706266E+03    0.86480E-02   -0.11380E-02  9664   0.440E-01    0.301E+00
DAV:  29    -0.557488552463E+03    0.11538E-02   -0.12203E-02 10032   0.404E-01    0.258E+00
DAV:  30    -0.557489200739E+03   -0.64828E-03   -0.19801E-03 10448   0.293E-01    0.246E+00
DAV:  31    -0.557487425139E+03    0.17756E-02   -0.40147E-03  9016   0.282E-01    0.214E+00
DAV:  32    -0.557484980542E+03    0.24446E-02   -0.82048E-03 10056   0.333E-01    0.190E+00
DAV:  33    -0.557485284568E+03   -0.30403E-03   -0.29571E-03  9328   0.215E-01    0.149E+00
DAV:  34    -0.557484730893E+03    0.55368E-03   -0.23016E-03  9544   0.434E-01    0.127E+00
DAV:  35    -0.557484958135E+03   -0.22724E-03   -0.17159E-03 10112   0.133E-01    0.113E+00
DAV:  36    -0.557485111108E+03   -0.15297E-03   -0.20110E-04  9832   0.904E-02    0.111E+00
DAV:  37    -0.557485166237E+03   -0.55128E-04   -0.12804E-04  9376   0.100E-01    0.870E-01
DAV:  38    -0.557485223774E+03   -0.57537E-04   -0.13387E-04  8952   0.108E-01    0.739E-01
DAV:  39    -0.557485261885E+03   -0.38112E-04   -0.14370E-04  9024   0.683E-02    0.714E-01
DAV:  40    -0.557485263328E+03   -0.14429E-05   -0.19115E-05  5312   0.300E-02
   1 F= -.55748526E+03 E0= -.55748526E+03  d E =-.300676E-14  mag=    24.0371

Cs2HgCl4, as DFT relaxed it:
P21/c; a 7.327, b 9.798, c 15.213, α 90.0, β 118.0, γ 90.0
Cs 4e 0.627 0.611 0.394
Cs 4e 0.055 0.491 0.823
Hg 4e 0.330 0.710 0.073
Cl 4e 0.319 0.460 0.082
Cl 4e 0.122 0.835 0.912
Cl 4e 0.681 0.816 0.131
Cl 4e 0.229 0.805 0.198
Cs has 8 Cl at 3.39–3.87 Å; Hg has 4 Cl at 2.46–2.52 Å.

The relaxation of Cs2HgCl4 on the coarser k-mesh, printed by the script:
step   energy/eV  volume/Å³  force/(eV/Å)  pressure/GPa  cycles
   1   -544.4637   1008.641        0.0751        -0.568       9
   2  -544.51701    988.588        0.0745        -0.337      12
   3  -544.55168      972.8        0.0329        -0.098      12
   4  -544.55727     964.73        0.0229         0.072      11

VASP's OSZICAR for Cs2HgCl4, on the final 3×3×2 k-mesh:
       N       E                     dE             d eps       ncg     rms          rms(c)
DAV:   1    -0.544586155180E+03   -0.54459E+03   -0.62394E+00  3044   0.105E+01    0.537E+00
DAV:   2    -0.544576266042E+03    0.98891E-02   -0.27152E-01  4000   0.258E+00    0.348E+00
DAV:   3    -0.544575915665E+03    0.35038E-03   -0.81006E-02  3868   0.130E+00    0.883E-01
DAV:   4    -0.544575373055E+03    0.54261E-03   -0.10660E-02  4088   0.717E-01    0.683E-01
DAV:   5    -0.544575820088E+03   -0.44703E-03   -0.33555E-03  3904   0.225E-01    0.250E-01
DAV:   6    -0.544575616075E+03    0.20401E-03   -0.96126E-04  4016   0.248E-01    0.924E-02
DAV:   7    -0.544575675955E+03   -0.59880E-04   -0.31852E-04  3608   0.497E-02    0.144E-01
DAV:   8    -0.544575669252E+03    0.67038E-05   -0.38252E-05  2880   0.453E-02
   1 F= -.54457567E+03 E0= -.54457567E+03  d E =-.237897E-37

Cs3HgCl5, as DFT relaxed it:
I4/mcm; a 9.036, b 9.036, c 15.178, α 90.0, β 90.0, γ 90.0
Cs 8h 0.846 0.654 0.500
Cs 4a 0.500 0.500 0.250
Hg 4b 0.500 0.000 0.250
Cl 16l 0.656 0.156 0.151
Cl 4c 0.500 0.500 0.500
Cs has 8 or 10 Cl at 3.34–3.79 Å; Hg has 4 Cl at 2.49 Å.

The relaxation of Cs3HgCl5 on the coarser k-mesh, printed by the script:
step   energy/eV  volume/Å³  force/(eV/Å)  pressure/GPa  cycles
   1  -345.55144    647.457        0.0394        -0.531       9
   2  -345.58793    634.589        0.0384        -0.276      11
   3  -345.61975    622.887        0.0061         0.005      11
   4  -345.62112    620.809        0.0062        -0.018       9
   5  -345.62006     617.56        0.0059         0.135      13
   6  -345.62092    619.706        0.0027         0.075      12

VASP's OSZICAR for Cs3HgCl5, on the final 3×3×3 k-mesh:
       N       E                     dE             d eps       ncg     rms          rms(c)
DAV:   1    -0.345655620405E+03   -0.34566E+03   -0.44822E+00  1704   0.112E+01    0.463E+00
DAV:   2    -0.345623000653E+03    0.32620E-01   -0.18570E-01  2104   0.376E+00    0.295E+00
DAV:   3    -0.345622938784E+03    0.61869E-04   -0.11056E-01  1976   0.201E+00    0.103E+00
DAV:   4    -0.345621084843E+03    0.18539E-02   -0.15595E-02  2000   0.998E-01    0.786E-01
DAV:   5    -0.345621387634E+03   -0.30279E-03   -0.49016E-03  2000   0.374E-01    0.268E-01
DAV:   6    -0.345621274664E+03    0.11297E-03   -0.63827E-04  2024   0.224E-01    0.132E-01
DAV:   7    -0.345621299344E+03   -0.24680E-04   -0.19955E-04  1920   0.627E-02    0.140E-01
DAV:   8    -0.345621301115E+03   -0.17712E-05   -0.10633E-05  1160   0.281E-02
   1 F= -.34562130E+03 E0= -.34562130E+03  d E =-.728555E-12

Cs4PbCl6, as DFT relaxed it:
R-3c; a 13.034, b 13.034, c 16.580, α 90.0, β 90.0, γ 120.0
Cs 6a 0.333 0.667 0.917
Cs 18e 0.374 0.374 0.250
Pb 6b 0.333 0.667 0.167
Cl 36f 0.499 0.860 0.065
Cs has 6 or 8 Cl at 3.41–3.63 Å; Pb has 6 Cl at 2.89 Å.

The relaxation of Cs4PbCl6 on the coarser k-mesh, printed by the script:
step   energy/eV  volume/Å³  force/(eV/Å)  pressure/GPa  cycles
   1  -436.12406    841.995        0.0207         -0.44      10
   2  -436.16079    825.265         0.021        -0.148      11
   3  -436.17119    813.102        0.0077         0.061      10

VASP's OSZICAR for Cs4PbCl6, on the final 3×3×3 k-mesh:
       N       E                     dE             d eps       ncg     rms          rms(c)
DAV:   1    -0.436196269268E+03   -0.43620E+03   -0.42154E+00  1712   0.904E+00    0.418E+00
DAV:   2    -0.436180076272E+03    0.16193E-01   -0.26828E-01  2408   0.271E+00    0.319E+00
DAV:   3    -0.436170829036E+03    0.92472E-02   -0.41078E-02  2184   0.822E-01    0.160E+00
DAV:   4    -0.436171368782E+03   -0.53975E-03   -0.14435E-02  2464   0.468E-01    0.255E-01
DAV:   5    -0.436171380395E+03   -0.11613E-04   -0.11499E-03  2200   0.143E-01    0.876E-02
DAV:   6    -0.436171421771E+03   -0.41376E-04   -0.18309E-04  2288   0.585E-02    0.198E-02
DAV:   7    -0.436171434902E+03   -0.13130E-04   -0.12611E-05  1416   0.139E-02    0.896E-03
DAV:   8    -0.436171438200E+03   -0.32982E-05   -0.36547E-06  1128   0.125E-02
   1 F= -.43617144E+03 E0= -.43617144E+03  d E =-.647393E-44

Cs3Hg2Cl7, as DFT relaxed it:
I4/mmm; a 5.312, b 5.312, c 27.124, α 90.0, β 90.0, γ 90.0
Cs 4e 0.500 0.500 0.820
Cs 2b 0.500 0.500 0.000
Hg 4e 0.500 0.500 0.598
Cl 2a 0.000 0.000 0.000
Cl 8g 0.000 0.500 0.907
Cl 4e 0.500 0.500 0.694
Cs has 9 or 12 Cl at 3.43–3.78 Å; Hg has 6 Cl at 2.60–2.67 Å.

The relaxation of Cs3Hg2Cl7 on the coarser k-mesh, printed by the script:
step   energy/eV  volume/Å³  force/(eV/Å)  pressure/GPa  cycles
   1   -235.7997     394.24        0.1151        -0.702       8
   2  -235.82145    386.408        0.1171        -0.252      13
   3  -235.82982    382.699        0.0063         0.105      11

VASP's OSZICAR for Cs3Hg2Cl7, on the final 5×5×2 k-mesh:
       N       E                     dE             d eps       ncg     rms          rms(c)
DAV:   1    -0.235849236878E+03   -0.23585E+03   -0.28992E+00  3400   0.114E+01    0.332E+00
DAV:   2    -0.235836824739E+03    0.12412E-01   -0.12054E-01  4464   0.320E+00    0.223E+00
DAV:   3    -0.235837213638E+03   -0.38890E-03   -0.40190E-02  4068   0.148E+00    0.687E-01
DAV:   4    -0.235836999679E+03    0.21396E-03   -0.50910E-03  4248   0.725E-01    0.408E-01
DAV:   5    -0.235837199948E+03   -0.20027E-03   -0.11735E-03  4296   0.177E-01    0.127E-01
DAV:   6    -0.235837124259E+03    0.75689E-04   -0.36934E-04  4152   0.220E-01    0.498E-02
DAV:   7    -0.235837139933E+03   -0.15674E-04   -0.80099E-05  3736   0.381E-02    0.457E-02
DAV:   8    -0.235837140951E+03   -0.10178E-05   -0.30454E-06  2256   0.159E-02
   1 F= -.23583714E+03 E0= -.23583714E+03  d E =-.160170E-37

Cs3Ca2Cl7, as DFT relaxed it:
I4/mmm; a 5.349, b 5.349, c 27.743, α 90.0, β 90.0, γ 90.0
Cs 4e 0.500 0.500 0.817
Cs 2b 0.500 0.500 0.000
Ca 4e 0.500 0.500 0.598
Cl 8g 0.000 0.500 0.595
Cl 4e 0.500 0.500 0.695
Cl 2a 0.000 0.000 0.000
Cs has 9 or 12 Cl at 3.40–3.80 Å; Ca has 6 Cl at 2.68–2.71 Å.

The relaxation of Cs3Ca2Cl7 on the coarser k-mesh, printed by the script:
step   energy/eV  volume/Å³  force/(eV/Å)  pressure/GPa  cycles
   1  -173.67197    408.164        0.0183        -0.548      12
   2  -173.69232    400.054        0.0141        -0.119      10
   3  -173.69386    396.898        0.0065         0.057      11

VASP's OSZICAR for Cs3Ca2Cl7, on the final 5×5×2 k-mesh:
       N       E                     dE             d eps       ncg     rms          rms(c)
DAV:   1    -0.173819383377E+03   -0.17382E+03   -0.35710E+00  3536   0.114E+01    0.418E+00
DAV:   2    -0.173728572865E+03    0.90811E-01   -0.31918E-01  3704   0.385E+00    0.188E+00
DAV:   3    -0.173700086266E+03    0.28487E-01   -0.10746E-01  3456   0.153E+00    0.121E+00
DAV:   4    -0.173698639530E+03    0.14467E-02   -0.17526E-02  3752   0.774E-01    0.441E-01
DAV:   5    -0.173697933023E+03    0.70651E-03   -0.45062E-03  3808   0.351E-01    0.133E-01
DAV:   6    -0.173697803706E+03    0.12932E-03   -0.79752E-04  3440   0.166E-01    0.962E-02
DAV:   7    -0.173697692114E+03    0.11159E-03   -0.32460E-04  3352   0.931E-02    0.320E-02
DAV:   8    -0.173697687446E+03    0.46677E-05   -0.10427E-04  3208   0.417E-02    0.207E-02
DAV:   9    -0.173697680608E+03    0.68380E-05   -0.93461E-06  2688   0.246E-02    0.108E-02
DAV:  10    -0.173697674684E+03    0.59239E-05   -0.24938E-05  3232   0.338E-02    0.760E-03
DAV:  11    -0.173697676530E+03   -0.18457E-05   -0.19898E-05  2816   0.191E-02
   1 F= -.17369768E+03 E0= -.17369768E+03  d E =-.406344E-29

Cs4Ca3Cl10, as DFT relaxed it:
I4/mmm; a 5.355, b 5.355, c 38.443, α 90.0, β 90.0, γ 90.0
Cs 4e 0.000 0.000 0.569
Cs 4e 0.500 0.500 0.799
Ca 4e 0.500 0.500 0.640
Ca 2a 0.000 0.000 0.000
Cl 8g 0.500 0.000 0.638
Cl 4e 0.500 0.500 0.570
Cl 4e 0.500 0.500 0.710
Cl 4c 0.000 0.500 0.000
Cs has 9 or 12 Cl at 3.40–3.80 Å; Ca has 6 Cl at 2.68–2.71 Å.

The relaxation of Cs4Ca3Cl10 on the coarser k-mesh, printed by the script:
step   energy/eV  volume/Å³  force/(eV/Å)  pressure/GPa  cycles
   1  -242.20357    566.499        0.0288         -0.57      11
   2  -242.23275    555.244        0.0223        -0.114      11
   3  -242.23543    551.146        0.0089         0.023      10

VASP's OSZICAR for Cs4Ca3Cl10, on the final 5×5×2 k-mesh:
       N       E                     dE             d eps       ncg     rms          rms(c)
DAV:   1    -0.242360545511E+03   -0.24236E+03   -0.48279E+00  4760   0.112E+01    0.474E+00
DAV:   2    -0.242273765184E+03    0.86780E-01   -0.36043E-01  5192   0.399E+00    0.227E+00
DAV:   3    -0.242243316788E+03    0.30448E-01   -0.10366E-01  4760   0.134E+00    0.148E+00
DAV:   4    -0.242241519772E+03    0.17970E-02   -0.20500E-02  5680   0.709E-01    0.588E-01
DAV:   5    -0.242241256282E+03    0.26349E-03   -0.29100E-03  5336   0.233E-01    0.192E-01
DAV:   6    -0.242241205341E+03    0.50941E-04   -0.36081E-04  5008   0.102E-01    0.122E-01
DAV:   7    -0.242241178615E+03    0.26726E-04   -0.12422E-04  4464   0.503E-02    0.293E-02
DAV:   8    -0.242241172453E+03    0.61617E-05   -0.43345E-05  4248   0.257E-02    0.248E-02
DAV:   9    -0.242241168576E+03    0.38773E-05   -0.62513E-06  3096   0.168E-02
   1 F= -.24224117E+03 E0= -.24224117E+03  d E =-.157234E-31
